# Charges and bonding: Sn4B6Pb5O18, polymorph S98

Calculated with VASP (r²SCAN+rVV10, r²SCAN and HSE06).

The nominal charges in Sn4B6Pb5O18 are Sn +2, B +3, Pb +2 and O -2.

Charges and bonding of Sn4B6Pb5O18 in polymorph S98
Structure: S98 (P1), 33 atoms
Method: Bader basins of the density in r²SCAN with rVV10, by critic2

Bader charges (e) and basin volumes (Å³), as each element's mean (± is the change with lighter settings and to HSE06, and at least 0.01)
Sn: +1.36 ± 0.01, nominal charge +2, volume 26.1, sites from +1.34 to +1.39
B: +2.38 ± 0.03, nominal charge +3, volume 1.8, sites from +2.37 to +2.38
Pb: +1.42 ± 0.04, nominal charge +2, volume 24.2, sites from +1.30 to +1.50
O: -1.49 ± 0.01, nominal charge -2, volume 16.2, sites from -1.64 to -1.29
Nominal charges are assumed with the formula, for every polymorph alike, and need not be this structure's oxidation states

Hirshfeld charges (e), as each element's mean
Sn +0.39, B +0.19, Pb +0.55, O -0.30

Least density on the line between neighbours (e/Å³), as a mean, with their mean distance and the ELF there
B–O: 1.40 at 1.38 Å, ELF 0.74
Sn–O: 0.63 at 2.08 Å, ELF 0.27
Pb–O: 0.34 at 2.46 Å, ELF 0.16
Sn–Pb: 0.12 at 3.50 Å, ELF 0.22
Only the outer shell of B counts in this ELF, which raises it beside that element even where a bond is ionic. A high value there doesn't show covalent bonding.

Range of the smooth density's electrostatic energy at the nuclei, among each element's sites (eV; not core levels: no exchange, correlation or one-centre terms)
Sn 0.33, B 0.63, Pb 0.52, O 1.50

Wall time and hardware
Rough PBE steps, only to start the orbitals (for the charges), in VASP at 600 eV, 33 atoms of S98 (P1), 12 k-points, 161 bands: 248 s on 16 CPU cores (AMD EPYC)
r²SCAN+rVV10, self-consistent (for the charges), in VASP at 600 eV, 33 atoms of S98 (P1), 12 k-points, 161 bands: 393 s on 16 CPU cores (AMD EPYC)
r²SCAN+rVV10, ELF of converged orbitals (for the charges), in VASP at 600 eV, 33 atoms of S98 (P1), 12 k-points, 164 bands: 9 s on 16 CPU cores (AMD EPYC)
Rough PBE steps, only to start the orbitals (for the charges' error bars), in VASP at 500 eV, 33 atoms of S98 (P1), 4 k-points, 164 bands: 60 s on 16 CPU cores (AMD EPYC)
r²SCAN, self-consistent (for the charges' error bars), in VASP at 500 eV, 33 atoms of S98 (P1), 4 k-points, 164 bands: 361 s on 16 CPU cores (AMD EPYC)
HSE06, self-consistent from converged r²SCAN orbitals (for the charges' error bars), in VASP at 500 eV, 33 atoms of S98 (P1), 4 k-points, 148 bands: 1669 s on 16 CPU cores (AMD EPYC)
Bader basins in critic2, 33 atoms of S98 (P1), grid 72×128×192: 6.6 s with 16 CPU threads (AMD EPYC)
Hirshfeld charges in critic2, 33 atoms of S98 (P1), grid 72×128×192: 12.3 s with 16 CPU threads (AMD EPYC)
